# More states and competing phases in DFT: NaTi3Al3Br4Cl18

DFT here is VASP in r²SCAN+rVV10.

NaTi3Al3Cl22, as DFT relaxed it:
P1; a 7.093, b 15.451, c 15.835, α 108.6, β 91.0, γ 100.0
Na 0.290 0.760 0.841
Na 0.856 0.233 0.152
Ti 0.761 0.630 0.129
Ti 0.390 0.918 0.294
Ti 0.322 0.637 0.450
Ti 0.385 0.365 0.864
Ti 0.755 0.076 0.699
Ti 0.822 0.358 0.543
Al 0.910 0.817 0.638
Al 0.429 0.316 0.211
Al 0.322 0.869 0.069
Al 0.235 0.177 0.355
Al 0.716 0.678 0.782
Al 0.823 0.125 0.924
Cl 0.442 0.782 0.478
Cl 0.330 0.267 0.729
Cl 0.670 0.449 0.879
Cl 0.485 0.043 0.617
Cl 0.931 0.381 0.422
Cl 0.976 0.542 0.103
Cl 0.179 0.947 0.393
Cl 0.096 0.588 0.343
Cl 0.170 0.452 0.890
Cl 0.049 0.406 0.650
Cl 0.192 0.199 0.489
Cl 0.775 0.706 0.034
Cl 0.553 0.560 0.408
Cl 0.159 0.854 0.727
Cl 0.370 0.288 0.959
Cl 0.966 0.047 0.600
Cl 0.703 0.212 0.515
Cl 0.816 0.727 0.264
Cl 0.660 0.951 0.376
Cl 0.214 0.613 0.571
Cl 0.695 0.901 0.689
Cl 0.188 0.370 0.186
Cl 0.302 0.936 0.972
Cl 0.450 0.093 0.304
Cl 0.711 0.816 0.866
Cl 0.843 0.058 0.020
Cl 0.337 0.766 0.248
Cl 0.476 0.545 0.114
Cl 0.587 0.919 0.157
Cl 0.808 0.228 0.745
Cl 0.591 0.434 0.585
Cl 0.019 0.085 0.820
Cl 0.285 0.724 0.005
Cl 0.952 0.795 0.504
Cl 0.703 0.398 0.218
Cl 0.860 0.270 0.988
Cl 0.985 0.140 0.266
Cl 0.442 0.596 0.775
Cl 0.434 0.178 0.127
Cl 0.743 0.679 0.640
Cl 0.126 0.909 0.173
Cl 0.957 0.624 0.806
Cl 0.401 0.315 0.353
Cl 0.558 0.075 0.836
Na has 6 Cl at 2.79–2.95 Å; Ti has 4 or 6 Cl at 2.16–2.61 Å; Al has 4 Cl at 2.08–2.27 Å.

The relaxation of NaTi3Al3Cl22 on the coarser k-mesh, printed by the script:
step   energy/eV  volume/Å³  force/(eV/Å)  pressure/GPa  cycles
   1  -496.33543   1618.024        0.1718         0.472      10
   2  -496.31928   1650.597        0.1645         0.294      16
   3  -496.36207   1614.902         0.012         0.096      11

VASP's OSZICAR for NaTi3Al3Cl22, on the final 4×2×2 k-mesh:
       N       E                     dE             d eps       ncg     rms          rms(c)
DAV:   1    -0.497011355231E+03   -0.49701E+03   -0.10641E+01 10448   0.171E+01    0.784E+00
DAV:   2    -0.496690027140E+03    0.32133E+00   -0.15715E+00 11816   0.137E+01    0.574E+00
DAV:   3    -0.496394657996E+03    0.29537E+00   -0.33817E-01 10968   0.851E+00    0.349E+00
DAV:   4    -0.496383178603E+03    0.11479E-01   -0.15675E-01 11494   0.281E+00    0.781E-01
DAV:   5    -0.496378783575E+03    0.43950E-02   -0.46355E-02 11696   0.180E+00    0.566E-01
DAV:   6    -0.496375298482E+03    0.34851E-02   -0.65631E-03 11636   0.692E-01    0.376E-01
DAV:   7    -0.496375210608E+03    0.87874E-04   -0.26135E-03 11864   0.185E-01    0.160E-01
DAV:   8    -0.496375216399E+03   -0.57915E-05   -0.27623E-04  9814   0.590E-02    0.894E-02
DAV:   9    -0.496375223860E+03   -0.74612E-05   -0.23561E-05  5680   0.383E-02
   1 F= -.49637522E+03 E0= -.49637522E+03  d E =-.210556E-42

TiAlCl7, as DFT relaxed it:
P-1; a 5.931, b 6.759, c 10.873, α 92.3, β 105.4, γ 90.6
Ti 2i 0.850 0.196 0.198
Al 2i 0.432 0.362 0.362
Cl 2i 0.615 0.665 0.434
Cl 2i 0.509 0.392 0.162
Cl 2i 0.226 0.807 0.585
Cl 2i 0.104 0.745 0.991
Cl 2i 0.081 0.510 0.287
Cl 2i 0.686 0.901 0.152
Cl 2i 0.222 0.062 0.294
Ti has 6 Cl at 2.18–2.52 Å; Al has 6 Cl at 2.29–2.36 Å.

The relaxation of TiAlCl7 on the coarser k-mesh, printed by the script:
step   energy/eV  volume/Å³  force/(eV/Å)  pressure/GPa  cycles
   1  -156.94496    416.192        0.2245         0.873       9
   2  -156.94471    424.566        0.2152         0.522      16
   3  -156.95823    419.751        0.0057         0.118      10

VASP's OSZICAR for TiAlCl7, on the final 4×4×3 k-mesh:
       N       E                     dE             d eps       ncg     rms          rms(c)
DAV:   1    -0.156961789997E+03   -0.15696E+03   -0.35534E+00  6752   0.114E+01    0.344E+00
DAV:   2    -0.156963131202E+03   -0.13412E-02   -0.18346E-01  8416   0.405E+00    0.230E+00
DAV:   3    -0.156969855074E+03   -0.67239E-02   -0.39723E-02  8656   0.295E+00    0.143E+00
DAV:   4    -0.156959459324E+03    0.10396E-01   -0.22611E-02  8328   0.240E+00    0.419E-01
DAV:   5    -0.156959049182E+03    0.41014E-03   -0.34026E-03  7992   0.550E-01    0.203E-01
DAV:   6    -0.156959025541E+03    0.23641E-04   -0.18342E-03  8008   0.259E-01    0.683E-02
DAV:   7    -0.156958976891E+03    0.48650E-04   -0.27012E-04  7632   0.123E-01    0.389E-02
DAV:   8    -0.156958982830E+03   -0.59391E-05   -0.65960E-05  6208   0.321E-02    0.197E-02
DAV:   9    -0.156958981600E+03    0.12293E-05   -0.16422E-06  3504   0.115E-02
   1 F= -.15695898E+03 E0= -.15695898E+03  d E =-.492396E-14

NaTi2Cl9, as DFT relaxed it:
P-1; a 6.240, b 8.956, c 11.019, α 90.8, β 90.2, γ 102.9
Na 2i 0.838 0.797 0.584
Ti 2i 0.246 0.522 0.762
Ti 2i 0.128 0.136 0.768
Cl 2i 0.447 0.653 0.906
Cl 2i 0.407 0.644 0.597
Cl 2i 0.960 0.636 0.772
Cl 2i 0.777 0.005 0.763
Cl 2i 0.241 0.013 0.602
Cl 2i 0.256 0.011 0.909
Cl 2i 0.527 0.668 0.249
Cl 2i 0.984 0.677 0.381
Cl 2i 0.954 0.673 0.095
Na has 6 Cl at 2.72–2.81 Å; Ti has 6 Cl at 2.18–2.56 Å.

The relaxation of NaTi2Cl9 on the coarser k-mesh, printed by the script:
step   energy/eV  volume/Å³  force/(eV/Å)  pressure/GPa  cycles
   1  -215.50936    594.478        0.2165         0.753      12
   2  -215.50903    606.445        0.2122         0.451      15
   3  -215.53079    600.092        0.0075         0.092      13

VASP's OSZICAR for NaTi2Cl9, on the final 4×3×2 k-mesh:
       N       E                     dE             d eps       ncg     rms          rms(c)
DAV:   1    -0.216781309278E+03   -0.21678E+03   -0.54996E+00  6128   0.263E+01    0.652E+00
DAV:   2    -0.216049307551E+03    0.73200E+00   -0.19451E+00  6112   0.236E+01    0.537E+00
DAV:   3    -0.215582143119E+03    0.46716E+00   -0.36063E-01  5768   0.139E+01    0.178E+00
DAV:   4    -0.215601559697E+03   -0.19417E-01   -0.20602E-01  6392   0.319E+00    0.776E-01
DAV:   5    -0.215585788909E+03    0.15771E-01   -0.30444E-02  6216   0.234E+00    0.291E-01
DAV:   6    -0.215586246906E+03   -0.45800E-03   -0.67321E-03  6496   0.537E-01    0.281E-01
DAV:   7    -0.215585820767E+03    0.42614E-03   -0.64426E-04  6208   0.232E-01    0.202E-01
DAV:   8    -0.215585486394E+03    0.33437E-03   -0.55577E-04  6432   0.158E-01    0.573E-02
DAV:   9    -0.215585408310E+03    0.78084E-04   -0.96273E-05  5512   0.832E-02    0.183E-02
DAV:  10    -0.215585402324E+03    0.59866E-05   -0.45646E-05  2816   0.370E-02
   1 F= -.21558540E+03 E0= -.21558540E+03  d E =-.132777E-34

NaTiAlCl8, as DFT relaxed it:
P1; a 6.695, b 6.736, c 13.959, α 95.7, β 98.9, γ 94.1
Na 0.630 0.006 0.940
Na 0.069 0.563 0.019
Ti 0.039 0.963 0.373
Ti 0.662 0.607 0.587
Al 0.110 0.012 0.874
Al 0.589 0.557 0.086
Cl 0.218 0.090 0.273
Cl 0.978 0.639 0.339
Cl 0.328 0.999 0.779
Cl 0.723 0.931 0.621
Cl 0.917 0.252 0.858
Cl 0.483 0.479 0.687
Cl 0.782 0.318 0.102
Cl 0.752 0.098 0.365
Cl 0.901 0.748 0.855
Cl 0.949 0.471 0.595
Cl 0.208 0.027 0.520
Cl 0.371 0.570 0.181
Cl 0.269 0.036 0.022
Cl 0.493 0.543 0.440
Cl 0.430 0.533 0.938
Cl 0.798 0.821 0.105
Na has 6 Cl at 2.78–2.93 Å; Ti has 4 Cl at 2.17–2.18 Å; Al has 4 Cl at 2.12–2.16 Å.

The relaxation of NaTiAlCl8 on the coarser k-mesh, printed by the script:
step   energy/eV  volume/Å³  force/(eV/Å)  pressure/GPa  cycles
   1  -183.63358    619.303        0.1322         0.367      12
   2  -183.62472    631.771         0.128         0.181      15
   3  -183.64324    616.445        0.0149         0.091      10

VASP's OSZICAR for NaTiAlCl8, on the final 4×4×2 k-mesh:
       N       E                     dE             d eps       ncg     rms          rms(c)
DAV:   1    -0.183943814634E+03   -0.18394E+03   -0.40019E+00  6872   0.175E+01    0.473E+00
DAV:   2    -0.183781896439E+03    0.16192E+00   -0.76985E-01  7816   0.131E+01    0.358E+00
DAV:   3    -0.183657241888E+03    0.12465E+00   -0.15321E-01  7968   0.717E+00    0.211E+00
DAV:   4    -0.183657076904E+03    0.16498E-03   -0.51406E-02  7648   0.155E+00    0.188E-01
DAV:   5    -0.183657089007E+03   -0.12103E-04   -0.61129E-03  7216   0.408E-01    0.151E-01
DAV:   6    -0.183657024655E+03    0.64351E-04   -0.45098E-04  7808   0.110E-01    0.129E-01
DAV:   7    -0.183656966538E+03    0.58117E-04   -0.35781E-04  6528   0.638E-02    0.259E-02
DAV:   8    -0.183656960352E+03    0.61867E-05   -0.21035E-05  4464   0.380E-02
   1 F= -.18365696E+03 E0= -.18365696E+03  d E =-.109032E-10

TiBr2Cl2, as DFT relaxed it:
C2/c; a 10.746, b 10.747, c 10.724, α 90.0, β 118.9, γ 90.0
Ti 8f 0.424 0.363 0.875
Br 8f 0.697 0.122 0.352
Br 8f 0.547 0.853 0.103
Cl 8f 0.440 0.399 0.378
Cl 8f 0.160 0.119 0.372
Ti has 6 Br/Cl at 2.34–2.56 Å.

The relaxation of TiBr2Cl2 on the coarser k-mesh, printed by the script:
step   energy/eV  volume/Å³  force/(eV/Å)  pressure/GPa  cycles
   1  -242.34729    532.634        0.1806         0.797      10
   2  -242.35489    543.356        0.1789         0.491      15
   3  -242.36769    542.169        0.0052         0.068      12

VASP's OSZICAR for TiBr2Cl2, on the final 4×4×3 k-mesh:
       N       E                     dE             d eps       ncg     rms          rms(c)
DAV:   1    -0.242606765577E+03   -0.24261E+03   -0.34976E+00  5520   0.142E+01    0.379E+00
DAV:   2    -0.242621914625E+03   -0.15149E-01   -0.68710E-01  6544   0.160E+01    0.383E+00
DAV:   3    -0.242358064697E+03    0.26385E+00   -0.16966E-01  6168   0.103E+01    0.116E+00
DAV:   4    -0.242368634122E+03   -0.10569E-01   -0.40160E-02  6768   0.132E+00    0.263E-01
DAV:   5    -0.242367868875E+03    0.76525E-03   -0.46842E-03  6096   0.643E-01    0.123E-01
DAV:   6    -0.242367873951E+03   -0.50762E-05   -0.12628E-03  6376   0.182E-01    0.577E-02
DAV:   7    -0.242367852148E+03    0.21803E-04   -0.16297E-04  5304   0.887E-02    0.185E-02
DAV:   8    -0.242367850398E+03    0.17502E-05   -0.16808E-05  3248   0.287E-02
   1 F= -.24236785E+03 E0= -.24236785E+03  d E =-.282301E-13

Na2TiCl6, as DFT relaxed it:
P21/c; a 6.387, b 6.839, c 11.104, α 90.0, β 122.8, γ 90.0
Na 4e 0.201 0.595 0.241
Ti 2d 0.500 0.500 0.000
Cl 4e 0.612 0.030 0.738
Cl 4e 0.273 0.293 0.442
Cl 4e 0.856 0.320 0.056
Na has 7 Cl at 2.78–3.18 Å; Ti has 6 Cl at 2.34–2.35 Å.

The relaxation of Na2TiCl6 on the coarser k-mesh, printed by the script:
step   energy/eV  volume/Å³  force/(eV/Å)  pressure/GPa  cycles
   1  -147.89025    432.209        0.0343        -0.721      17
   2  -147.93407     423.62        0.0345        -0.458      11
   3  -147.97312    411.682        0.0184        -0.131      11
   4  -147.97631    406.751        0.0139         0.181      11
   5  -147.97709    407.531        0.0073         0.099      13

VASP's OSZICAR for Na2TiCl6, on the final 4×4×3 k-mesh:
       N       E                     dE             d eps       ncg     rms          rms(c)
DAV:   1    -0.155235755527E+03   -0.15524E+03   -0.13335E+01  6600   0.645E+01    0.121E+01
DAV:   2    -0.147982301129E+03    0.72535E+01   -0.11342E+01  6840   0.359E+01    0.507E+00
DAV:   3    -0.148024252385E+03   -0.41951E-01   -0.17289E+00  6864   0.155E+01    0.188E+00
DAV:   4    -0.147991820827E+03    0.32432E-01   -0.24975E-01  6920   0.574E+00    0.110E+00
DAV:   5    -0.147987570597E+03    0.42502E-02   -0.56656E-02  6888   0.363E+00    0.576E-01
DAV:   6    -0.147978635699E+03    0.89349E-02   -0.13308E-02  6768   0.120E+00    0.246E-01
DAV:   7    -0.147979144189E+03   -0.50849E-03   -0.12989E-03  5952   0.153E-01    0.250E-01
DAV:   8    -0.147980114179E+03   -0.96999E-03   -0.24227E-04  6680   0.181E-01    0.316E-01
DAV:   9    -0.147978377204E+03    0.17370E-02   -0.40510E-03  5752   0.301E-01    0.212E-01
DAV:  10    -0.147978276060E+03    0.10114E-03   -0.72006E-04  6488   0.166E-01    0.198E-01
DAV:  11    -0.147978149719E+03    0.12634E-03   -0.23674E-04  6224   0.178E-01    0.137E-01
DAV:  12    -0.147978130816E+03    0.18904E-04   -0.83106E-05  5320   0.515E-02    0.849E-02
DAV:  13    -0.147978132930E+03   -0.21142E-05   -0.13823E-04  5520   0.591E-02    0.157E-02
DAV:  14    -0.147978149533E+03   -0.16603E-04   -0.17340E-05  3384   0.215E-02    0.317E-02
DAV:  15    -0.147978148186E+03    0.13470E-05   -0.27112E-06  2688   0.274E-02
   1 F= -.14797815E+03 E0= -.14797815E+03  d E =-.306957E-53
